# A shear to the peak of the stress for F3-1: Hf8GaMo4

Its self-consistent runs, the preliminary ones and those for corrections included. Energies and band edges depend on the cutoff and k-points, and different programs and functionals share no zero
| Program | Functional | Cutoff (eV) | Cell | Å³/atom | k-points | Energy (eV) | Pressure (GPa) | Largest force (eV/Å) |
| --- | --- | --- | --- | --- | --- | --- | --- | --- |
| Our DFT code | r2scan+rvv10 | 500 | Hf8Mo4Ga1 | 19.245 | 47 | −149497.60144 | 0.010 | 0.0090 |
| Our DFT code | r2scan+rvv10 | 500 | Hf8Mo4Ga1 | 19.245 | 113 | −149497.59761 | 0.042 | 0.0199 |
| Our DFT code | r2scan+rvv10 | 500 | Hf8Mo4Ga1 | 19.245 | 95 | −149497.59694 | 0.085 | 0.0004 |
| Our DFT code | r2scan+rvv10 | 500 | Hf8Mo4Ga1 | 19.437 | 95 | −149497.57856 | −1.396 | 0.0018 |
| Our DFT code | r2scan+rvv10 | 500 | Hf8Mo4Ga1 | 19.437 | 95 | −149497.57970 | −1.414 | 0.0010 |
| Our DFT code | r2scan+rvv10 | 500 | Hf8Mo4Ga1 | 19.437 | 95 | −149497.58211 | −1.288 | 0.0013 |
| Our DFT code | r2scan+rvv10 | 500 | Hf8Mo4Ga1 | 19.256 | 95 | −149497.59693 | −0.001 | 0.0024 |
| Our DFT code | r2scan+rvv10 | 500 | Hf8Mo4Ga1 | 19.289 | 95 | −149497.51755 | −0.074 | 0.0009 |
| Our DFT code | r2scan+rvv10 | 500 | Hf8Mo4Ga1 | 19.278 | 95 | −149497.51767 | −0.002 | 0.0007 |
| Our DFT code | r2scan+rvv10 | 500 | Hf8Mo4Ga1 | 19.306 | 95 | −149497.25692 | 0.175 | 0.0013 |
| Our DFT code | r2scan+rvv10 | 500 | Hf8Mo4Ga1 | 19.327 | 95 | −149497.25743 | −0.000 | 0.0006 |
| Our DFT code | r2scan+rvv10 | 500 | Hf8Mo4Ga1 | 19.376 | 95 | −149496.83404 | 0.237 | 0.0058 |
| Our DFT code | r2scan+rvv10 | 500 | Hf8Mo4Ga1 | 19.405 | 95 | −149496.83544 | −0.003 | 0.0044 |
| Our DFT code | r2scan+rvv10 | 500 | Hf8Mo4Ga1 | 19.482 | 95 | −149496.29883 | 0.269 | 0.0051 |
| Our DFT code | r2scan+rvv10 | 500 | Hf8Mo4Ga1 | 19.514 | 95 | −149496.30527 | 0.008 | 0.0036 |
| Our DFT code | r2scan+rvv10 | 500 | Hf8Mo4Ga1 | 19.621 | 95 | −149495.69876 | 0.204 | 0.0071 |
| Our DFT code | r2scan+rvv10 | 500 | Hf8Mo4Ga1 | 19.649 | 95 | −149495.70889 | 0.015 | 0.0024 |
| Our DFT code | r2scan+rvv10 | 500 | Hf8Mo4Ga1 | 19.782 | 95 | −149495.10246 | −0.011 | 0.0057 |
| Our DFT code | r2scan+rvv10 | 500 | Hf8Mo4Ga1 | 19.788 | 95 | −149496.45480 | −2.299 | 0.0067 |
| Our DFT code | r2scan+rvv10 | 500 | Hf8Mo4Ga1 | 19.685 | 95 | −149496.48024 | −1.576 | 0.0059 |
| Our DFT code | r2scan+rvv10 | 500 | Hf8Mo4Ga1 | 19.452 | 95 | −149496.58231 | −0.000 | 0.0034 |
| Our DFT code | r2scan+rvv10 | 500 | Hf8Mo4Ga1 | 19.440 | 95 | −149496.60153 | 0.083 | 0.0027 |
| Our DFT code | r2scan+rvv10 | 500 | Hf8Mo4Ga1 | 19.451 | 95 | −149496.59961 | 0.007 | 0.0081 |
| Our DFT code | r2scan+rvv10 | 500 | Hf8Mo4Ga1 | 19.581 | 95 | −149496.01500 | −0.001 | 0.0037 |
| Our DFT code | r2scan+rvv10 | 500 | Hf8Mo4Ga1 | 19.715 | 95 | −149495.39492 | 0.029 | 0.0083 |
| Our DFT code | r2scan+rvv10 | 500 | Hf8Mo4Ga1 | 19.722 | 95 | −149495.40070 | −0.012 | 0.0025 |
| Our DFT code | r2scan+rvv10 | 500 | Hf8Mo4Ga1 | 19.615 | 95 | −149495.86363 | 0.006 | 0.0009 |
